# Searches of neighbouring compositions: K3CrB2O6

DFT here is VASP in r²SCAN+rVV10. “The potential” is a learned interatomic potential.

K6CrB3O9, as DFT relaxed it:
P1; a 6.637, b 9.526, c 9.981, α 106.0, β 93.2, γ 104.1
K 0.193 0.649 0.797
K 0.620 0.998 0.876
K 0.424 0.100 0.579
K 0.144 0.665 0.355
K 0.007 0.382 0.035
K 0.727 0.695 0.968
K 0.651 0.757 0.351
K 0.498 0.345 0.051
K 0.990 0.866 0.659
K 0.032 0.259 0.689
K 0.640 0.087 0.256
K 0.212 0.293 0.349
Cr 0.622 0.515 0.604
Cr 0.171 0.903 0.116
B 0.653 0.378 0.770
B 0.314 0.693 0.090
B 0.140 0.054 0.963
B 0.055 0.974 0.343
B 0.767 0.428 0.389
B 0.460 0.718 0.612
O 0.059 0.896 0.926
O 0.824 0.476 0.736
O 0.462 0.401 0.725
O 0.675 0.270 0.828
O 0.613 0.723 0.716
O 0.099 0.680 0.087
O 0.848 0.379 0.268
O 0.102 0.139 0.883
O 0.818 0.580 0.474
O 0.395 0.576 0.510
O 0.258 0.959 0.323
O 0.927 0.936 0.216
O 0.993 0.022 0.470
O 0.265 0.111 0.096
O 0.621 0.334 0.445
O 0.403 0.591 0.120
O 0.381 0.836 0.614
O 0.421 0.825 0.060
K has 4 to 8 O at 2.50–3.20 Å; Cr has 6 O at 1.97–2.03 Å; B has 3 O at 1.34–1.41 Å.

The relaxation of K6CrB3O9 on the coarser k-mesh, printed by the script:
step   energy/eV  volume/Å³  force/(eV/Å)  pressure/GPa  cycles
   1   -366.3123    594.359        0.0961        -0.065      20
   2  -366.30915     582.54        0.1032         0.679      18
   3  -366.32675    588.721        0.0495         0.004      13
   4  -366.33045    586.514         0.043         0.063      12
   5  -366.33674     584.06        0.1074         0.085      13
   6  -366.34226    582.056        0.1545         0.102      13
   7  -366.34378    581.022        0.0701          0.12      12
   8  -366.34794    584.093        0.1429         0.065      12
   9  -366.35132    584.061        0.0572        -0.048      12
  10  -366.35195    583.271        0.0335        -0.023      12

VASP's OSZICAR for K6CrB3O9, on the final 4×3×3 k-mesh:
       N       E                     dE             d eps       ncg     rms          rms(c)
DAV:   1     0.580838248956E+04    0.58084E+04   -0.11512E+05 14072   0.175E+03
DAV:   2     0.819595100999E+03   -0.49888E+04   -0.47884E+04 23226   0.947E+02
DAV:   3    -0.341514190461E+03   -0.11611E+04   -0.10964E+04 26448   0.442E+02
DAV:   4    -0.509001420462E+03   -0.16749E+03   -0.16361E+03 26448   0.179E+02
DAV:   5    -0.524034738229E+03   -0.15033E+02   -0.14630E+02 26448   0.747E+01
DAV:   6    -0.526073154087E+03   -0.20384E+01   -0.19648E+01 26448   0.207E+01    0.642E+01
DAV:   7    -0.373726425183E+03    0.15235E+03   -0.10762E+02 24064   0.673E+01    0.284E+01
DAV:   8    -0.371154617393E+03    0.25718E+01   -0.27700E+01 25320   0.322E+01    0.209E+01
DAV:   9    -0.366891699578E+03    0.42629E+01   -0.14941E+01 24944   0.200E+01    0.133E+01
DAV:  10    -0.366273854990E+03    0.61784E+00   -0.36181E+00 24120   0.753E+00    0.758E+00
DAV:  11    -0.366280481064E+03   -0.66261E-02   -0.88972E-01 24224   0.533E+00    0.274E+00
DAV:  12    -0.366334368110E+03   -0.53887E-01   -0.13551E-01 25720   0.302E+00    0.120E+00
DAV:  13    -0.366340209056E+03   -0.58409E-02   -0.45223E-02 23880   0.128E+00    0.913E-01
DAV:  14    -0.366349678019E+03   -0.94690E-02   -0.11827E-02 23544   0.656E-01    0.514E-01
DAV:  15    -0.366353125132E+03   -0.34471E-02   -0.85696E-03 23264   0.539E-01    0.148E-01
DAV:  16    -0.366352961555E+03    0.16358E-03   -0.16991E-03 23792   0.232E-01    0.916E-02
DAV:  17    -0.366353169410E+03   -0.20785E-03   -0.37607E-04 22784   0.105E-01    0.583E-02
DAV:  18    -0.366353199779E+03   -0.30369E-04   -0.19329E-04 19480   0.669E-02    0.190E-02
DAV:  19    -0.366353201287E+03   -0.15079E-05   -0.26774E-05 12736   0.469E-02
   1 F= -.36635320E+03 E0= -.36635320E+03  d E =-.377189E-61  mag=     6.0005

K2CrBO4, as DFT relaxed it:
P-1; a 3.145, b 6.937, c 9.495, α 100.3, β 90.8, γ 92.1
K 2i 0.825 0.266 0.564
K 2i 0.780 0.915 0.150
Cr 2i 0.743 0.428 0.112
B 2i 0.626 0.742 0.720
O 2i 0.361 0.575 0.681
O 2i 0.702 0.886 0.647
O 2i 0.247 0.237 0.129
O 2i 0.743 0.395 0.900
K has 6 or 7 O at 2.61–2.89 Å; Cr has 6 O at 1.99–2.13 Å; B has 3 O at 1.33–1.46 Å.

The relaxation of K2CrBO4 on the coarser k-mesh, printed by the script:
step   energy/eV  volume/Å³  force/(eV/Å)  pressure/GPa  cycles
   1  -163.52351     204.17        0.1881         0.266      21
   2  -163.51111    200.113        0.2072         1.549      13
   3  -163.53432    203.705        0.0254         0.013      15
   4  -163.53433    203.641         0.005          0.04      12

VASP's OSZICAR for K2CrBO4, on the final 7×4×3 k-mesh:
       N       E                     dE             d eps       ncg     rms          rms(c)
DAV:   1     0.273380345829E+04    0.27338E+04   -0.54507E+04 15176   0.189E+03
DAV:   2     0.327817743359E+03   -0.24060E+04   -0.23150E+04 22792   0.103E+03
DAV:   3    -0.170545580902E+03   -0.49836E+03   -0.47223E+03 27512   0.475E+02
DAV:   4    -0.234906510141E+03   -0.64361E+02   -0.62492E+02 27520   0.173E+02
DAV:   5    -0.241243708379E+03   -0.63372E+01   -0.60766E+01 27512   0.632E+01
DAV:   6    -0.242348028502E+03   -0.11043E+01   -0.10532E+01 27512   0.209E+01    0.564E+01
DAV:   7    -0.161563611635E+03    0.80784E+02   -0.20852E+02 25352   0.100E+02    0.222E+01
DAV:   8    -0.163789410511E+03   -0.22258E+01   -0.17356E+01 25368   0.327E+01    0.164E+01
DAV:   9    -0.163466433266E+03    0.32298E+00   -0.45529E+00 27016   0.188E+01    0.103E+01
DAV:  10    -0.163433675263E+03    0.32758E-01   -0.17663E+00 25096   0.114E+01    0.520E+00
DAV:  11    -0.163519483516E+03   -0.85808E-01   -0.24720E-01 26696   0.499E+00    0.184E+00
DAV:  12    -0.163529502012E+03   -0.10018E-01   -0.70107E-02 25192   0.297E+00    0.735E-01
DAV:  13    -0.163531292754E+03   -0.17907E-02   -0.11480E-02 26608   0.119E+00    0.588E-01
DAV:  14    -0.163533872337E+03   -0.25796E-02   -0.34156E-03 24808   0.682E-01    0.287E-01
DAV:  15    -0.163534678231E+03   -0.80589E-03   -0.12882E-03 24960   0.540E-01    0.749E-02
DAV:  16    -0.163534750218E+03   -0.71986E-04   -0.29826E-04 25640   0.196E-01    0.479E-02
DAV:  17    -0.163534750099E+03    0.11865E-06   -0.40806E-05 18008   0.138E-01
   1 F= -.16353475E+03 E0= -.16353475E+03  d E =-.997233E-14  mag=     5.9990

KCrO2, as DFT relaxed it:
R-3m; a 3.047, b 3.047, c 17.732, α 90.0, β 90.0, γ 120.0
K 3a 0.000 0.000 0.000
Cr 3b 0.667 0.333 0.833
O 6c 0.000 0.000 0.776
K has 6 O at 2.62 Å; Cr has 6 O at 2.03 Å.

The relaxation of KCrO2 on the coarser k-mesh, printed by the script:
step  energy/eV  volume/Å³  force/(eV/Å)  pressure/GPa  cycles
   1   -45.0313     48.184         0.005        -1.844      18
   2  -45.03533     47.519        0.0062        -0.023      13

VASP's OSZICAR for KCrO2, on the final 9×9×4 k-mesh:
       N       E                     dE             d eps       ncg     rms          rms(c)
DAV:   1     0.508547221358E+03    0.50855E+03   -0.19460E+04 16944   0.161E+03
DAV:   2    -0.194736289714E+02   -0.52802E+03   -0.48471E+03 18256   0.752E+02
DAV:   3    -0.677270996353E+02   -0.48253E+02   -0.46377E+02 21360   0.233E+02
DAV:   4    -0.695223945477E+02   -0.17953E+01   -0.17820E+01 21576   0.481E+01
DAV:   5    -0.695808384710E+02   -0.58444E-01   -0.58390E-01 17800   0.852E+00
DAV:   6    -0.695866803890E+02   -0.58419E-02   -0.58407E-02 21920   0.318E+00    0.392E+01
DAV:   7    -0.443501968778E+02    0.25236E+02   -0.70127E+01 20352   0.920E+01    0.126E+01
DAV:   8    -0.449912791011E+02   -0.64108E+00   -0.22943E+00 22440   0.205E+01    0.963E+00
DAV:   9    -0.450389165670E+02   -0.47637E-01   -0.39173E-01 22176   0.870E+00    0.653E+00
DAV:  10    -0.450046255834E+02    0.34291E-01   -0.45513E-01 21584   0.112E+01    0.303E+00
DAV:  11    -0.450384311849E+02   -0.33806E-01   -0.46691E-02 19904   0.330E+00    0.920E-01
DAV:  12    -0.450339072069E+02    0.45240E-02   -0.19066E-02 21856   0.212E+00    0.457E-01
DAV:  13    -0.450349543596E+02   -0.10472E-02   -0.35011E-03 21472   0.112E+00    0.275E-01
DAV:  14    -0.450351754249E+02   -0.22107E-03   -0.23148E-04 18392   0.298E-01    0.159E-01
DAV:  15    -0.450353239277E+02   -0.14850E-03   -0.19286E-04 18872   0.267E-01    0.215E-02
DAV:  16    -0.450353386910E+02   -0.14763E-04   -0.15632E-05 20936   0.543E-02    0.307E-02
DAV:  17    -0.450353366518E+02    0.20391E-05   -0.44066E-07 10048   0.187E-02    0.230E-02
DAV:  18    -0.450353376981E+02   -0.10463E-05   -0.34176E-06 16472   0.257E-02
   1 F= -.45035338E+02 E0= -.45035338E+02  d E =-.125659E-73  mag=     3.0000

The lowest states of the two searches for K5Cr2B3O10, in the potential:
group  atoms  Å³/atom  meV/atom
P1        40    13.47       0.0
P-1       40    13.33       0.8
P-1       40    13.33       0.8
P1        40    13.57       3.1
P1        40    13.37       6.9
P1        40    14.13       7.2
P1        40    13.60       7.7
P1        40    13.72      10.3
P1        40    13.71      10.3
P1        20    13.06      12.0
P1        40    13.93      12.4
P-1       40    14.29      15.3

The lowest of them:
P1; a 6.125, b 6.211, c 14.433, α 88.8, β 89.5, γ 79.1
K 0.093 0.501 0.908
K 0.134 0.611 0.116
K 0.690 0.499 0.233
K 0.562 0.251 0.530
K 0.472 0.539 0.732
K 0.561 0.748 0.990
K 0.181 0.117 0.103
K 0.658 0.013 0.304
K 0.561 0.752 0.516
K 0.470 0.071 0.832
Cr 0.090 0.635 0.435
Cr 0.033 0.383 0.608
Cr 0.088 0.137 0.437
Cr 0.029 0.879 0.606
B 0.970 0.193 0.752
B 0.681 0.284 0.014
B 0.220 0.802 0.295
B 0.893 0.728 0.744
B 0.959 0.034 0.922
B 0.216 0.304 0.299
O 0.348 0.819 0.222
O 0.142 0.302 0.738
O 0.027 0.710 0.300
O 0.845 0.176 0.672
O 0.906 0.419 0.483
O 0.816 0.408 0.053
O 0.831 0.669 0.653
O 0.285 0.345 0.392
O 0.463 0.343 0.994
O 0.213 0.599 0.563
O 0.344 0.320 0.227
O 0.091 0.807 0.738
O 0.022 0.214 0.304
O 0.763 0.716 0.818
O 0.903 0.920 0.479
O 0.159 0.915 0.937
O 0.792 0.061 0.990
O 0.284 0.848 0.388
O 0.887 0.161 0.841
O 0.207 0.097 0.564
K has 5 to 7 O at 2.51–3.06 Å; Cr has 6 O at 1.96–2.20 Å; B has 3 O at 1.32–1.47 Å.

The lowest states of the two searches for K4CrB3O8, in the potential:
group  atoms  Å³/atom  meV/atom
P1        16    13.83       0.0
P1        16    13.84       0.0
P1        16    13.34       0.5
P1        16    15.33       2.2
P1        16    14.74       2.6
P1        16    14.75       2.6
P1        64    14.02       2.8
P1        64    14.02       2.8
P1        32    13.99       3.1
P1        32    13.99       3.1
P1        16    15.61       3.9
P1        16    15.32       4.4

The lowest of them:
P1; a 5.410, b 5.632, c 7.691, α 107.9, β 92.3, γ 95.5
K 0.638 0.043 0.659
K 0.155 0.274 0.998
K 0.159 0.923 0.325
K 0.645 0.747 0.015
Cr 0.899 0.497 0.489
B 0.117 0.702 0.797
B 0.705 0.326 0.192
B 0.348 0.472 0.558
O 0.758 0.182 0.307
O 0.043 0.828 0.681
O 0.587 0.511 0.623
O 0.766 0.585 0.288
O 0.146 0.769 0.976
O 0.635 0.237 0.014
O 0.158 0.442 0.685
O 0.239 0.462 0.395
K has 5 to 7 O at 2.55–3.11 Å; Cr has 6 O at 1.89–2.14 Å; B has 3 O at 1.31–1.49 Å.

The lowest states of the two searches for K2CrBO4, in the potential:
group  atoms  Å³/atom  meV/atom
P-1       16    12.76       0.0
P1        32    12.77       4.5
P21       16    12.78       8.6
P1        64    13.38      16.8
Pc        64    13.44      17.2
P-1       64    13.52      18.2
P1        32    13.48      20.0
P-1       64    13.51      21.6
P-1       16    13.69      22.3
C2/c      32    12.97      23.7
P-1       16    12.94      25.6
P1        32    13.53      26.3

The lowest of them:
P-1; a 3.145, b 6.949, c 9.505, α 100.3, β 90.7, γ 92.3
K 2i 0.822 0.267 0.563
K 2i 0.780 0.918 0.151
Cr 2i 0.743 0.430 0.111
B 2i 0.627 0.740 0.721
O 2i 0.359 0.573 0.683
O 2i 0.703 0.883 0.649
O 2i 0.246 0.240 0.128
O 2i 0.743 0.393 0.900
K has 6 or 7 O at 2.61–2.94 Å; Cr has 6 O at 1.98–2.13 Å; B has 3 O at 1.33–1.46 Å.

The lowest states of the two searches for K4Cr2B4O11, in the potential:
group  atoms  Å³/atom  meV/atom
P1        21    13.64       0.0
P1        42    12.82       2.5
P1        21    12.57       4.3
P1        42    13.45       4.7
P-1       42    12.76       7.5
P1        21    13.08       8.7
P1        21    13.03      16.6
P1        21    13.71      17.0
P1        21    12.69      18.6
P1        21    12.89      21.1
P1        21    13.43      24.9
P1        21    12.82      25.7

The lowest of them:
P1; a 6.741, b 7.098, c 7.392, α 113.0, β 101.7, γ 108.4
K 0.949 0.771 0.585
K 0.590 0.054 0.993
K 0.521 0.550 0.044
K 0.328 0.375 0.529
Cr 0.870 0.403 0.826
Cr 0.016 0.833 0.088
B 0.822 0.102 0.413
B 0.148 0.614 0.197
B 0.483 0.987 0.503
B 0.121 0.229 0.043
O 0.905 0.550 0.137
O 0.548 0.174 0.689
O 0.900 0.021 0.258
O 0.961 0.173 0.864
O 0.184 0.652 0.016
O 0.628 0.937 0.402
O 0.912 0.324 0.558
O 0.258 0.835 0.399
O 0.210 0.085 0.065
O 0.222 0.451 0.217
O 0.780 0.642 0.828
K has 5 to 7 O at 2.54–3.09 Å; Cr has 5 or 6 O at 1.85–2.11 Å; B has 3 or 4 O at 1.34–1.52 Å; Cr–Cr contacts of 2.60 Å.

The lowest states of the two searches for K6CrB3O9, in the potential:
group  atoms  Å³/atom  meV/atom
P1        38    15.64       0.0
P1        38    15.60       2.7
P1        38    15.09       5.6
P1        38    15.74      10.4
P1        38    15.88      13.7
P1        38    15.38      17.4
P1        38    17.27      29.0
P1        38    16.08      32.5
P1        38    16.61      33.7
P1        19    16.39      39.5
P1        38    17.05      39.9
P1        38    16.81      43.3

The lowest of them:
P1; a 6.748, b 9.505, c 10.037, α 105.7, β 92.1, γ 105.1
K 0.191 0.655 0.801
K 0.625 0.998 0.873
K 0.428 0.097 0.573
K 0.159 0.668 0.362
K 0.977 0.385 0.043
K 0.724 0.699 0.970
K 0.666 0.740 0.344
K 0.434 0.338 0.002
K 0.992 0.865 0.661
K 0.024 0.256 0.684
K 0.646 0.088 0.254
K 0.233 0.297 0.342
Cr 0.626 0.516 0.605
Cr 0.169 0.906 0.116
B 0.657 0.377 0.767
B 0.311 0.698 0.092
B 0.124 0.052 0.963
B 0.058 0.976 0.344
B 0.785 0.427 0.399
B 0.465 0.718 0.614
O 0.051 0.894 0.929
O 0.824 0.479 0.737
O 0.467 0.397 0.728
O 0.677 0.266 0.823
O 0.614 0.723 0.716
O 0.099 0.684 0.094
O 0.879 0.378 0.286
O 0.072 0.135 0.886
O 0.829 0.581 0.479
O 0.409 0.577 0.510
O 0.259 0.968 0.320
O 0.929 0.936 0.220
O 0.997 0.016 0.472
O 0.258 0.113 0.089
O 0.630 0.334 0.452
O 0.398 0.596 0.121
O 0.381 0.833 0.619
O 0.415 0.830 0.059
K has 5 to 7 O at 2.50–3.14 Å; Cr has 6 O at 1.98–2.04 Å; B has 3 O at 1.34–1.41 Å.

The lowest of them:
P-1; a 6.349, b 6.491, c 6.739, α 82.3, β 88.3, γ 78.5
K 2i 0.347 0.991 0.754
K 2i 0.258 0.424 0.994
K 1h 0.500 0.500 0.500
Cr 1g 0.000 0.500 0.500
B 2i 0.942 0.806 0.671
B 2i 0.828 0.183 0.797
O 2i 0.858 0.318 0.353
O 2i 0.774 0.742 0.590
O 2i 0.967 0.321 0.757
O 2i 0.923 0.966 0.788
O 2i 0.377 0.763 0.144
K has 6 or 7 O at 2.58–3.12 Å; Cr has 6 O at 1.98–2.05 Å; B has 3 O at 1.34–1.43 Å.
